# Phonons of Na3LiIn2 in DFT: Na3Li3In3Ga3Cu4C4

Calculated with VASP (r²SCAN+rVV10) and phonopy.

## The displacements

| Run | Atom | Displacement (Å) | Energy above the undisplaced cell (meV) | Restoring force over displacement (eV/Å²) | Electronic steps |
| --- | --- | --- | --- | --- | --- |
| 1 | Li 1 | 0.0000 0.0141 0.0141 | 0.82 | 3.349 | 9 |
| 2 | Na 5 | 0.0141 0.0000 0.0141 | 1.07 | 1.095 | 12 |
| 3 | In 17 | 0.0000 0.0141 0.0141 | 0.63 | 3.575 | 13 |
| 4 | Na 5 | −0.0141 0.0000 −0.0141 | 0.36 | 1.521 | 16 |
| 5 | In 17 | 0.0000 −0.0141 −0.0141 | 1.30 | 3.598 | 12 |
| 6 | Li 1 | 0.0000 −0.0141 −0.0141 | 0.86 | 2.090 | 16 |

## The run that the report quotes

```
DAV:   6    -0.238810410076E+03    0.72796E-03   -0.10110E-03 10808   0.440E-01    0.612E-02
DAV:   7    -0.238810439902E+03   -0.29826E-04   -0.17676E-04 11888   0.159E-01    0.154E-02
DAV:   8    -0.238810259008E+03    0.18089E-03   -0.67071E-05 11632   0.809E-02    0.855E-03
DAV:   9    -0.238810298358E+03   -0.39350E-04   -0.12001E-05  8088   0.426E-02    0.284E-03
DAV:  10    -0.238810264051E+03    0.34307E-04   -0.18066E-06  5520   0.276E-02    0.297E-03
DAV:  11    -0.238810251551E+03    0.12501E-04   -0.21754E-06  5216   0.291E-02    0.116E-03
DAV:  12    -0.238810251818E+03   -0.26702E-06   -0.42545E-07  4392   0.190E-02
   1 F= -.23881025E+03 E0= -.23878825E+03  d E =-.440003E-01
```

```
  FREE ENERGIE OF THE ION-ELECTRON SYSTEM (eV)
  ---------------------------------------------------
  free  energy   TOTEN  =      -238.81025182 eV

  energy  without entropy=     -238.76625154  energy(sigma->0) =     -238.78825168
 POSITION                                       TOTAL-FORCE (eV/Angst)
 -----------------------------------------------------------------------------------
      1.71666      1.71666      1.71666         0.000222      0.000107      0.000107
      5.14999      5.14999      1.71666         0.002095      0.002733     -0.008167
      1.71666      5.14999      5.14999         0.003888     -0.001215     -0.001215
      5.14999      1.71666      5.14999         0.002095     -0.008167      0.002733
      7.51013     10.29998     10.29998        -0.026818     -0.001427     -0.001427
      6.86665      6.86665      9.65651         0.000042     -0.000104      0.014725
      6.86665      6.86665      4.07680        -0.002090     -0.002542     -0.014903
      4.07680      6.86665      6.86665        -0.013647     -0.005436     -0.005436
      6.86665      9.65651      6.86665         0.000042      0.014725     -0.000104
      6.86665      4.07680      6.86665        -0.002090     -0.014903     -0.002542
     10.29998      7.51013     10.29998         0.000875     -0.033937      0.000581
     10.29998     10.29998      7.51013         0.000875      0.000581     -0.033937
     10.29998     10.29998     13.08983         0.000099     -0.000262      0.030689
     10.29998     13.08983     10.29998         0.000099      0.030689     -0.000262
      9.65651      6.86665      6.86665         0.014959      0.000114      0.000114
     13.08983     10.29998     10.29998         0.030858      0.000051      0.000051
      4.53457      4.52043      4.52043         0.018616      0.058808      0.058808
      7.96791      7.96791     12.63206         0.006534      0.005765     -0.006610
     12.63206      7.96791      7.96791        -0.005906      0.005588      0.005588
      7.96791     12.63206      7.96791         0.006534     -0.006610      0.005765
      4.53457      2.33207      2.33207         0.009092     -0.027602     -0.027602
      2.33207      4.53457      2.33207        -0.018988      0.008415     -0.017836
      2.33207      2.33207      4.53457        -0.018988     -0.017836      0.008415
     12.63206     12.63206     12.63206        -0.008398     -0.007537     -0.007537
 -----------------------------------------------------------------------------------
    total drift:                               -0.000498     -0.000050     -0.000050
```

## Frequencies at the wave vectors that the supercell holds, in THz

Further known sources of error: the PAW files or their frozen cores.
